# A search under pressure: Sr2Eu2MnMo12Pb7O36

DFT here is VASP in r²SCAN+rVV10.

Eu2MoO6 at 5 GPa, as DFT relaxed it:
C2/c; a 16.210, b 10.995, c 5.349, α 90.0, β 107.1, γ 90.0
Eu 4e 0.000 0.369 0.250
Eu 4e 0.000 0.887 0.250
Eu 8f 0.328 0.617 0.111
Mo 8f 0.155 0.646 0.433
O 8f 0.923 0.238 0.417
O 8f 0.104 0.723 0.126
O 8f 0.233 0.547 0.358
O 8f 0.766 0.291 0.274
O 8f 0.082 0.535 0.488
O 8f 0.409 0.512 0.924
Eu has 8 O at 2.20–2.68 Å; Mo has 5 O at 1.79–2.11 Å, not counting any longer bonds.

VASP's OSZICAR for Eu2MoO6 at 5 GPa, and the stress from its OUTCAR, to which the script adds a correction for the finite basis (the Pulay stress):
       N       E                     dE             d eps       ncg     rms          rms(c)
DAV:   1    -0.661003448375E+03   -0.66100E+03   -0.39552E-04 58320   0.566E-02    0.125E-01
DAV:   2    -0.661003436077E+03    0.12298E-04   -0.49630E-05 42390   0.488E-02    0.961E-02
DAV:   3    -0.661003436348E+03   -0.27136E-06   -0.11560E-05 31190   0.193E-02    0.826E-02
DAV:   4    -0.661003436755E+03   -0.40673E-06   -0.58447E-06 29850   0.177E-02    0.639E-02
DAV:   5    -0.661003436243E+03    0.51226E-06   -0.27557E-06 28060   0.918E-03
   1 F= -.66100344E+03 E0= -.66098597E+03  d E =-.349276E-01  mag=    48.0000
  in kB      42.43162    43.25023    43.07007     0.00000     0.00000     0.02809
  external pressure =       42.92 kB  Pullay stress =        0.00 kB

Pb at 5 GPa, as DFT relaxed it:
Fm-3m; a 4.829, b 4.829, c 4.829, α 90.0, β 90.0, γ 90.0
Pb 4a 0.000 0.000 0.000
Pb has 12 neighbours at 3.41 Å.

VASP's OSZICAR for Pb at 5 GPa, and the stress from its OUTCAR, to which the script adds a correction for the finite basis (the Pulay stress):
       N       E                     dE             d eps       ncg     rms          rms(c)
DAV:   1    -0.555311090479E+02   -0.55531E+02   -0.19245E-01  5312   0.638E+00    0.329E-01
DAV:   2    -0.555265783636E+02    0.45307E-02   -0.95913E-03  5472   0.143E+00    0.118E-01
DAV:   3    -0.555263631070E+02    0.21526E-03   -0.19022E-03  5616   0.610E-01    0.398E-02
DAV:   4    -0.555264447125E+02   -0.81605E-04   -0.16403E-04  5632   0.709E-02    0.513E-03
DAV:   5    -0.555264471575E+02   -0.24450E-05   -0.21243E-06  5456   0.120E-02    0.323E-03
DAV:   6    -0.555264508213E+02   -0.36639E-05   -0.88722E-07  5792   0.388E-03    0.823E-04
DAV:   7    -0.555264513409E+02   -0.51952E-06   -0.33680E-08  4128   0.229E-03    0.137E-04
DAV:   8    -0.555264512076E+02    0.13328E-06   -0.69624E-09  2960   0.530E-04
   1 F= -.55526451E+02 E0= -.55523494E+02  d E =-.591537E-02
  in kB      46.89535    46.89535    46.89535     0.00000    -0.00000     0.00000
  external pressure =       46.90 kB  Pullay stress =        0.00 kB

MoPbO4 at 5 GPa, as DFT relaxed it:
I41/a (origin choice 1); a 5.355, b 5.355, c 11.653, α 90.0, β 90.0, γ 90.0
Mo 4a 0.000 0.000 0.000
Pb 4b 0.500 0.500 0.000
O 16f 0.149 0.732 0.334
Mo has 4 O at 1.77 Å; Pb has 8 O at 2.54–2.56 Å.

VASP's OSZICAR for MoPbO4 at 5 GPa, and the stress from its OUTCAR, to which the script adds a correction for the finite basis (the Pulay stress):
       N       E                     dE             d eps       ncg     rms          rms(c)
DAV:   1    -0.237126958598E+03   -0.23713E+03   -0.54747E+00 10207   0.297E+01    0.101E+01
DAV:   2    -0.234770733737E+03    0.23562E+01   -0.65774E+00  9244   0.323E+01    0.464E+00
DAV:   3    -0.234471194275E+03    0.29954E+00   -0.88512E-01  9958   0.114E+01    0.108E+00
DAV:   4    -0.234482334024E+03   -0.11140E-01   -0.11103E-01  9868   0.215E+00    0.724E-01
DAV:   5    -0.234482418812E+03   -0.84787E-04   -0.83883E-03 11070   0.991E-01    0.292E-01
DAV:   6    -0.234482809803E+03   -0.39099E-03   -0.10794E-03 10828   0.331E-01    0.162E-01
DAV:   7    -0.234482866717E+03   -0.56914E-04   -0.17117E-04 10213   0.125E-01    0.106E-01
DAV:   8    -0.234482846192E+03    0.20525E-04   -0.47661E-05  9500   0.941E-02    0.583E-02
DAV:   9    -0.234482840425E+03    0.57668E-05   -0.83719E-06  5844   0.331E-02    0.376E-02
DAV:  10    -0.234482838359E+03    0.20663E-05   -0.12952E-05  6340   0.247E-02
   1 F= -.23448284E+03 E0= -.23448284E+03  d E =-.134465E-43
  in kB      46.64569    46.64569    46.67976    -0.00016     0.00000    -0.00000
  external pressure =       46.66 kB  Pullay stress =        0.00 kB

Mn2Mo3O8 at 5 GPa, as DFT relaxed it:
P63mc; a 5.738, b 5.738, c 10.030, α 90.0, β 90.0, γ 120.0
Mn 2b 0.667 0.333 0.452
Mn 2b 0.667 0.333 0.017
Mo 6c 0.854 0.709 0.749
O 2a 0.000 0.000 0.891
O 2b 0.667 0.333 0.648
O 6c 0.512 0.024 0.861
O 6c 0.836 0.672 0.130
Mn has 4 or 6 O at 1.97–2.19 Å; Mo has 6 O at 1.95–2.13 Å; Mo–Mo contacts of 2.51 Å.

VASP's OSZICAR for Mn2Mo3O8 at 5 GPa, and the stress from its OUTCAR, to which the script adds a correction for the finite basis (the Pulay stress):
       N       E                     dE             d eps       ncg     rms          rms(c)
DAV:   1     0.665974556297E+04    0.66597E+04   -0.12041E+05  8400   0.244E+03
DAV:   2     0.969699310232E+03   -0.56900E+04   -0.53065E+04  8264   0.118E+03
DAV:   3    -0.313850262933E+03   -0.12835E+04   -0.11792E+04 12272   0.618E+02
DAV:   4    -0.499951281557E+03   -0.18610E+03   -0.17107E+03 12720   0.281E+02
DAV:   5    -0.525318984803E+03   -0.25368E+02   -0.23556E+02 12344   0.108E+02
DAV:   6    -0.530195913618E+03   -0.48769E+01   -0.45543E+01 12792   0.359E+01    0.573E+01
DAV:   7    -0.380360593767E+03    0.14984E+03   -0.92386E+01 11112   0.103E+02    0.288E+01
DAV:   8    -0.370678738481E+03    0.96819E+01   -0.43975E+01 12392   0.406E+01    0.135E+01
DAV:   9    -0.371476530537E+03   -0.79779E+00   -0.11026E+01 12352   0.221E+01    0.104E+01
DAV:  10    -0.371909119180E+03   -0.43259E+00   -0.18340E+00 12512   0.103E+01    0.702E+00
DAV:  11    -0.372073078777E+03   -0.16396E+00   -0.11260E+00 11464   0.799E+00    0.171E+00
DAV:  12    -0.372093835198E+03   -0.20756E-01   -0.16281E-01 12656   0.434E+00    0.166E+00
DAV:  13    -0.372099499926E+03   -0.56647E-02   -0.21737E-02 12640   0.899E-01    0.123E+00
DAV:  14    -0.372099287554E+03    0.21237E-03   -0.78603E-03 11968   0.936E-01    0.696E-01
DAV:  15    -0.372099877697E+03   -0.59014E-03   -0.44041E-03 12128   0.375E-01    0.244E-01
DAV:  16    -0.372099764074E+03    0.11362E-03   -0.84204E-04 12192   0.312E-01    0.143E-01
DAV:  17    -0.372099790352E+03   -0.26278E-04   -0.36923E-04 11664   0.121E-01    0.441E-02
DAV:  18    -0.372099782981E+03    0.73715E-05   -0.16897E-05  6144   0.637E-02
   1 F= -.37209978E+03 E0= -.37209978E+03  d E =-.119512E-13  mag=    19.9986
  in kB      40.39763    40.39763    41.00355    -0.00000     0.00000     0.00000
  external pressure =       40.60 kB  Pullay stress =        0.00 kB

MoO2 at 5 GPa, as DFT relaxed it:
P21/c; a 5.466, b 4.859, c 5.574, α 90.0, β 119.9, γ 90.0
Mo 4e 0.770 0.492 0.787
O 4e 0.883 0.789 0.627
O 4e 0.613 0.310 0.405
Mo has 6 O at 1.96–2.06 Å; Mo–Mo contacts of 2.46 Å.

VASP's OSZICAR for MoO2 at 5 GPa, and the stress from its OUTCAR, to which the script adds a correction for the finite basis (the Pulay stress):
       N       E                     dE             d eps       ncg     rms          rms(c)
DAV:   1    -0.178817879727E+03   -0.17882E+03   -0.28405E+00 19801   0.162E+01    0.279E+00
DAV:   2    -0.178675731480E+03    0.14215E+00   -0.52858E-01 22328   0.909E+00    0.116E+00
DAV:   3    -0.178671941879E+03    0.37896E-02   -0.45792E-02 21958   0.232E+00    0.571E-01
DAV:   4    -0.178673073992E+03   -0.11321E-02   -0.76097E-03 21104   0.693E-01    0.167E-01
DAV:   5    -0.178672933407E+03    0.14059E-03   -0.97138E-04 22651   0.306E-01    0.460E-02
DAV:   6    -0.178672958476E+03   -0.25069E-04   -0.14441E-04 19712   0.979E-02    0.246E-02
DAV:   7    -0.178672959676E+03   -0.11999E-05   -0.59333E-06 11931   0.230E-02
   1 F= -.17867296E+03 E0= -.17866831E+03  d E =-.930542E-02
  in kB      45.10526    43.44989    44.92180     0.00000     0.00000     0.99181
  external pressure =       44.49 kB  Pullay stress =        0.00 kB

SrMoO4 at 5 GPa, as DFT relaxed it:
I41/a (origin choice 1); a 5.304, b 5.304, c 11.601, α 90.0, β 90.0, γ 90.0
Sr 4a 0.500 0.500 0.500
Mo 4b 0.000 0.000 0.500
O 16f 0.148 0.764 0.416
Sr has 8 O at 2.51–2.53 Å; Mo has 4 O at 1.77 Å.

VASP's OSZICAR for SrMoO4 at 5 GPa, and the stress from its OUTCAR, to which the script adds a correction for the finite basis (the Pulay stress):
       N       E                     dE             d eps       ncg     rms          rms(c)
DAV:   1    -0.172109744656E+03   -0.17211E+03   -0.23419E+00  7302   0.145E+01    0.148E+01
DAV:   2    -0.172115478121E+03   -0.57335E-02   -0.74312E-02  8060   0.216E+00    0.879E+00
DAV:   3    -0.172116814162E+03   -0.13360E-02   -0.20313E-02  7910   0.907E-01    0.134E+00
DAV:   4    -0.172116313046E+03    0.50112E-03   -0.20732E-03  8620   0.380E-01    0.287E-01
DAV:   5    -0.172116363240E+03   -0.50194E-04   -0.60501E-04  8132   0.208E-01    0.804E-02
DAV:   6    -0.172116339090E+03    0.24149E-04   -0.66102E-05  8252   0.839E-02    0.248E-02
DAV:   7    -0.172116340124E+03   -0.10335E-05   -0.90024E-06  5532   0.226E-02
   1 F= -.17211634E+03 E0= -.17211634E+03  d E =-.512522E-33
  in kB      46.92375    46.92375    46.93321     0.00016     0.00000     0.00000
  external pressure =       46.93 kB  Pullay stress =        0.00 kB
